# A pull to the peak of the stress for F1-1: KRb3Ca6Au2F18

Its self-consistent runs, the preliminary ones and those for corrections included. Energies and band edges depend on the cutoff and k-points, and different programs and functionals share no zero. A gap that is reported also takes in k-points off these meshes
| Program | Functional | Cutoff (eV) | Cell | Å³/atom | k-points | Energy (eV) | Band edges on its mesh (eV) | Pressure (GPa) | Largest force (eV/Å) |
| --- | --- | --- | --- | --- | --- | --- | --- | --- | --- |
| Our DFT code | r2scan+rvv10 | 500 | Rb6K2Ca12Au4F36 | 16.054 | 7 | −126473.01981 | 5.0692 7.8938 | 0.003 | 0.0101 |
| Our DFT code | r2scan+rvv10 | 500 | Rb6K2Ca12Au4F36 | 16.054 | 22 | −126473.01961 | 5.0691 7.8938 | 0.004 | 0.0101 |
| Our DFT code | r2scan+rvv10 | 500 | Rb6K2Ca12Au4F36 | 16.124 | 10 | −126472.99913 | 4.9815 7.8443 | −0.249 | 0.0008 |
| Our DFT code | r2scan+rvv10 | 500 | Rb6K2Ca12Au4F36 | 16.303 | 10 | −126472.97016 | 4.8622 7.7304 | −0.811 | 0.0024 |
| Our DFT code | r2scan+rvv10 | 500 | Rb6K2Ca12Au4F36 | 16.267 | 10 | −126472.97611 | 4.8982 7.7518 | −0.678 | 0.0008 |
| Our DFT code | r2scan+rvv10 | 500 | Rb6K2Ca12Au4F36 | 16.123 | 10 | −126472.98923 | 4.9802 7.8405 | −0.255 | 0.0015 |
| Our DFT code | r2scan+rvv10 | 500 | Rb6K2Ca12Au4F36 | 16.116 | 10 | −126472.99938 | 4.9859 7.8492 | −0.226 | 0.0011 |
| Our DFT code | r2scan+rvv10 | 500 | Rb6K2Ca12Au4F36 | 16.293 | 10 | −126472.70699 | 4.7603 7.7269 | −0.866 | 0.0011 |
| Our DFT code | r2scan+rvv10 | 500 | Rb6K2Ca12Au4F36 | 16.292 | 10 | −126472.70720 | 4.7616 7.7278 | −0.860 | 0.0007 |
| Our DFT code | r2scan+rvv10 | 500 | Rb6K2Ca12Au4F36 | 16.504 | 10 | −126471.84290 | 4.4951 7.5793 | −1.581 | 0.0007 |
| Our DFT code | r2scan+rvv10 | 500 | Rb6K2Ca12Au4F36 | 16.690 | 10 | −126470.64359 | 4.1288 7.4791 | −1.873 | 0.0062 |
| Our DFT code | r2scan+rvv10 | 500 | Rb6K2Ca12Au4F36 | 16.699 | 10 | −126470.65680 | 4.1091 7.4704 | −1.855 | 0.0089 |
| Our DFT code | r2scan+rvv10 | 500 | Rb6K2Ca12Au4F36 | 16.714 | 10 | −126470.66081 | 4.0997 7.4660 | −1.860 | 0.0040 |
| Our DFT code | r2scan+rvv10 | 500 | Rb6K2Ca12Au4F36 | 16.898 | 10 | −126469.69939 | 3.8453 7.4754 | −1.421 | 0.0005 |
| Our DFT code | r2scan+rvv10 | 500 | Rb6K2Ca12Au4F36 | 16.764 | 10 | −126469.74911 | 3.9851 7.5896 | −1.278 | 0.0107 |
| Our DFT code | r2scan+rvv10 | 500 | Rb6K2Ca12Au4F36 | 16.578 | 10 | −126469.76214 | 4.1251 7.7152 | −0.914 | 0.0043 |
| Our DFT code | r2scan+rvv10 | 500 | Rb6K2Ca12Au4F36 | 16.619 | 10 | −126469.76339 | 4.0982 7.6883 | −0.999 | 0.0094 |
| Our DFT code | r2scan+rvv10 | 500 | Rb6K2Ca12Au4F36 | 16.613 | 10 | −126471.26458 | 4.1748 7.5373 | −1.775 | 0.0071 |
| Our DFT code | r2scan+rvv10 | 500 | Rb6K2Ca12Au4F36 | 16.628 | 10 | −126471.27387 | 4.1492 7.5278 | −1.812 | 0.0061 |
| Our DFT code | r2scan+rvv10 | 500 | Rb6K2Ca12Au4F36 | 16.631 | 10 | −126471.27567 | 4.1424 7.5266 | −1.815 | 0.0059 |
| Our DFT code | r2scan+rvv10 | 500 | Rb6K2Ca12Au4F36 | 16.809 | 10 | −126470.06000 | 3.8908 7.4038 | −1.686 | 0.0018 |
| Our DFT code | r2scan+rvv10 | 500 | Rb6K2Ca12Au4F36 | 16.788 | 10 | −126470.06963 | 3.8655 7.4148 | −1.707 | 0.0097 |
| Our DFT code | r2scan+rvv10 | 500 | Rb6K2Ca12Au4F36 | 16.678 | 10 | −126470.06006 | 3.9067 7.5042 | −1.491 | 0.0109 |
| Our DFT code | r2scan+rvv10 | 500 | Rb6K2Ca12Au4F36 | 16.714 | 10 | −126470.08475 | 3.9020 7.4777 | −1.561 | 0.0057 |
| Our DFT code | r2scan+rvv10 | 500 | Rb6K2Ca12Au4F36 | 16.698 | 10 | −126470.08521 | 3.9109 7.4898 | −1.519 | 0.0061 |
| Our DFT code | r2scan+rvv10 | 500 | Rb6K2Ca12Au4F36 | 16.707 | 10 | −126470.34697 | 4.0282 7.4633 | −1.678 | 0.0078 |
| Our DFT code | r2scan+rvv10 | 500 | Rb6K2Ca12Au4F36 | 16.741 | 10 | −126470.35082 | 4.0147 7.4435 | −1.766 | 0.0105 |
| Our DFT code | r2scan+rvv10 | 500 | Rb6K2Ca12Au4F36 | 16.758 | 10 | −126470.35099 | 4.0056 7.4340 | −1.811 | 0.0077 |
